# A search under pressure: LuTiFeIrPt

DFT here is VASP in r²SCAN+rVV10.

S1 at 3 GPa, as DFT relaxed it:
Immm; a 3.228, b 4.263, c 23.279, α 90.0, β 90.0, γ 90.0
Lu 4i 0.000 0.000 0.800
Ti 4j 0.000 0.500 0.916
Fe 2a 0.000 0.000 0.000
Fe 2c 0.500 0.500 0.000
Ir 4j 0.500 0.000 0.915
Pt 4i 0.000 0.000 0.673
Lu has 15 neighbours at 2.75–3.53 Å; Ti has 14 neighbours at 2.53–3.45 Å; Fe has 8 or 12 neighbours at 2.53–2.89 Å (uncounted ones from 2.90); Ir has 10 neighbours at 2.55–3.14 Å (uncounted ones from 2.96, among them Ir/Pt); Pt has 7 neighbours at 2.63–2.95 Å (uncounted ones from 2.96, among them Ir).

VASP's OSZICAR for S1 at 3 GPa, and the stress from its OUTCAR, to which the script adds a correction for the finite basis (the Pulay stress):
       N       E                     dE             d eps       ncg     rms          rms(c)
DAV:   1     0.399643393845E+04    0.39964E+04   -0.85077E+04 83805   0.551E+03
DAV:   2     0.284464711085E+03   -0.37120E+04   -0.35767E+04 97020   0.167E+03
DAV:   3    -0.366166544688E+03   -0.65063E+03   -0.61869E+03102450   0.744E+02
DAV:   4    -0.432390771459E+03   -0.66224E+02   -0.63576E+02 96975   0.145E+02
DAV:   5    -0.440615028753E+03   -0.82243E+01   -0.78950E+01 98205   0.424E+01
DAV:   6    -0.442085080024E+03   -0.14701E+01   -0.14342E+01 86520   0.168E+01    0.181E+02
DAV:   7    -0.360286702186E+03    0.81798E+02   -0.13017E+02 86115   0.200E+02    0.117E+02
DAV:   8    -0.401490160242E+03   -0.41203E+02   -0.30857E+02 91740   0.462E+02    0.120E+02
DAV:   9    -0.356293339040E+03    0.45197E+02   -0.67953E+01 94545   0.846E+01    0.635E+01
DAV:  10    -0.353080736121E+03    0.32126E+01   -0.70866E+01 90330   0.148E+02    0.474E+01
DAV:  11    -0.349336869036E+03    0.37439E+01   -0.27034E+01 98640   0.643E+01    0.176E+01
DAV:  12    -0.349913988857E+03   -0.57712E+00   -0.28702E+00 96315   0.229E+01    0.851E+00
DAV:  13    -0.350117687257E+03   -0.20370E+00   -0.11186E+00 99555   0.189E+01    0.480E+00
DAV:  14    -0.350160856115E+03   -0.43169E-01   -0.29782E-01 98640   0.694E+00    0.307E+00
DAV:  15    -0.350224133544E+03   -0.63277E-01   -0.18200E-01 96810   0.583E+00    0.162E+00
DAV:  16    -0.350236745257E+03   -0.12612E-01   -0.45911E-02 96990   0.263E+00    0.778E-01
DAV:  17    -0.350239024431E+03   -0.22792E-02   -0.11814E-02 97995   0.171E+00    0.446E-01
DAV:  18    -0.350240718262E+03   -0.16938E-02   -0.63736E-03 95460   0.854E-01    0.268E-01
DAV:  19    -0.350240923163E+03   -0.20490E-03   -0.79511E-04 93300   0.376E-01    0.195E-01
DAV:  20    -0.350241064448E+03   -0.14129E-03   -0.58124E-04 94560   0.413E-01    0.934E-02
DAV:  21    -0.350241096483E+03   -0.32035E-04   -0.19224E-04 98430   0.252E-01    0.400E-02
DAV:  22    -0.350241113126E+03   -0.16644E-04   -0.42899E-05 75735   0.892E-02    0.230E-02
DAV:  23    -0.350241121771E+03   -0.86443E-05   -0.11597E-05 50670   0.539E-02    0.146E-02
DAV:  24    -0.350241128322E+03   -0.65513E-05   -0.88565E-06 46590   0.444E-02    0.102E-02
DAV:  25    -0.350241131518E+03   -0.31958E-05   -0.46550E-06 41880   0.384E-02    0.551E-03
DAV:  26    -0.350241132704E+03   -0.11866E-05   -0.29996E-06 41145   0.230E-02
   1 F= -.35024113E+03 E0= -.35022846E+03  d E =-.253376E-01  mag=    -4.7758
  in kB      12.32512    15.08348    15.34273    -0.00000     0.00000     0.00000
  external pressure =       14.25 kB  Pullay stress =        0.00 kB

Fe at 3 GPa, as DFT relaxed it:
Im-3m; a 2.837, b 2.837, c 2.837, α 90.0, β 90.0, γ 90.0
Fe 2a 0.000 0.000 0.000
Fe has 14 neighbours at 2.46–2.84 Å.

VASP's OSZICAR for Fe at 3 GPa, and the stress from its OUTCAR, to which the script adds a correction for the finite basis (the Pulay stress):
       N       E                     dE             d eps       ncg     rms          rms(c)
DAV:   1     0.140526848103E+03    0.14053E+03   -0.76015E+03 22424   0.216E+03
DAV:   2    -0.133067888554E+02   -0.15383E+03   -0.14105E+03 22776   0.592E+02
DAV:   3    -0.223728390761E+02   -0.90661E+01   -0.90364E+01 20448   0.113E+02
DAV:   4    -0.225272231496E+02   -0.15438E+00   -0.15434E+00 18752   0.930E+00
DAV:   5    -0.225347393114E+02   -0.75162E-02   -0.75160E-02 20064   0.234E+00
DAV:   6    -0.225348987707E+02   -0.15946E-03   -0.15946E-03 18784   0.271E-01    0.253E+01
DAV:   7    -0.148611951932E+02    0.76737E+01   -0.32229E+00 17752   0.127E+02    0.105E+01
DAV:   8    -0.151318347314E+02   -0.27064E+00   -0.23370E-01 23896   0.996E+00    0.833E+00
DAV:   9    -0.153323660262E+02   -0.20053E+00   -0.63855E-01 24344   0.257E+01    0.602E+00
DAV:  10    -0.152376514490E+02    0.94715E-01   -0.18878E-01 24176   0.208E+01    0.846E-01
DAV:  11    -0.152494673056E+02   -0.11816E-01   -0.49801E-02 23432   0.114E+01    0.121E+00
DAV:  12    -0.152448991588E+02    0.45681E-02   -0.53803E-03 23472   0.442E+00    0.318E-01
DAV:  13    -0.152437105271E+02    0.11886E-02   -0.11207E-03 23032   0.128E+00    0.349E-01
DAV:  14    -0.152440697766E+02   -0.35925E-03   -0.28691E-04 22440   0.731E-01    0.114E-01
DAV:  15    -0.152441340390E+02   -0.64262E-04   -0.32946E-05 22144   0.246E-01    0.459E-02
DAV:  16    -0.152441390459E+02   -0.50069E-05   -0.10396E-05 23552   0.129E-01    0.909E-03
DAV:  17    -0.152441402143E+02   -0.11684E-05   -0.12215E-06 21240   0.366E-02    0.710E-03
DAV:  18    -0.152441417369E+02   -0.15225E-05   -0.14739E-06 21944   0.574E-02    0.710E-03
DAV:  19    -0.152441421507E+02   -0.41386E-06   -0.23243E-07 10592   0.349E-02    0.131E-03
DAV:  20    -0.152441423326E+02   -0.18185E-06   -0.37820E-08  9136   0.621E-03
   1 F= -.15244142E+02 E0= -.15242435E+02  d E =-.341522E-02  mag=     2.5921
  in kB     -32.42712   -32.42712   -32.42712    -0.00000    -0.00000    -0.00000
  external pressure =      -32.43 kB  Pullay stress =        0.00 kB

LuPt at 3 GPa, as DFT relaxed it:
Pnma; a 6.692, b 4.414, c 5.423, α 90.0, β 90.0, γ 90.0
Lu 4c 0.181 0.250 0.642
Pt 4c 0.044 0.250 0.157
Lu has 15 neighbours at 2.78–3.62 Å; Pt has 7 neighbours at 2.78–2.94 Å (uncounted ones from 2.85, among them Pt).

VASP's OSZICAR for LuPt at 3 GPa, and the stress from its OUTCAR, to which the script adds a correction for the finite basis (the Pulay stress):
       N       E                     dE             d eps       ncg     rms          rms(c)
DAV:   1    -0.364491776394E+03   -0.36449E+03   -0.36844E+00 15532   0.127E+01    0.212E+01
DAV:   2    -0.364386903124E+03    0.10487E+00   -0.97529E-01 16048   0.431E+00    0.699E+00
DAV:   3    -0.364399497844E+03   -0.12595E-01   -0.95411E-02 17260   0.638E+00    0.328E+00
DAV:   4    -0.364399576649E+03   -0.78804E-04   -0.30566E-02 18664   0.271E+00    0.805E-01
DAV:   5    -0.364401621291E+03   -0.20446E-02   -0.72131E-03 18004   0.604E-01    0.569E-01
DAV:   6    -0.364401936963E+03   -0.31567E-03   -0.21069E-03 17512   0.357E-01    0.763E-02
DAV:   7    -0.364402426248E+03   -0.48929E-03   -0.29429E-04 15376   0.361E-01    0.477E-02
DAV:   8    -0.364402451811E+03   -0.25563E-04   -0.13177E-04 15032   0.169E-01    0.326E-02
DAV:   9    -0.364402459641E+03   -0.78302E-05   -0.70333E-05 10632   0.371E-02    0.392E-02
DAV:  10    -0.364402483506E+03   -0.23866E-04   -0.17455E-06  7248   0.761E-03    0.120E-02
DAV:  11    -0.364402494908E+03   -0.11401E-04   -0.91843E-07  6736   0.113E-02    0.416E-03
DAV:  12    -0.364402493742E+03    0.11656E-05   -0.10365E-06  6688   0.344E-03
   1 F= -.36440249E+03 E0= -.36439398E+03  d E =-.170290E-01
  in kB      23.69618    26.89641    26.09420     0.00000    -0.00000     0.00000
  external pressure =       25.56 kB  Pullay stress =        0.00 kB

TiIr at 3 GPa, as DFT relaxed it:
C2/m; a 13.986, b 4.203, c 5.298, α 90.0, β 110.8, γ 90.0
Ti 4i 0.294 0.500 0.422
Ti 2a 0.000 0.000 0.000
Ti 4i 0.108 0.500 0.770
Ir 4i 0.090 0.500 0.264
Ir 2c 0.000 0.000 0.500
Ir 4i 0.309 0.500 0.932
Ti has 12 neighbours at 2.57–3.08 Å; Ir has 8 or 12 neighbours at 2.57–2.95 Å (uncounted ones from 2.92).

VASP's OSZICAR for TiIr at 3 GPa, and the stress from its OUTCAR, to which the script adds a correction for the finite basis (the Pulay stress):
       N       E                     dE             d eps       ncg     rms          rms(c)
DAV:   1    -0.347178974317E+03   -0.34718E+03   -0.30243E+00 41680   0.116E+01    0.200E+00
DAV:   2    -0.347207750998E+03   -0.28777E-01   -0.76084E-01 44632   0.963E+00    0.859E+00
DAV:   3    -0.347176506597E+03    0.31244E-01   -0.15428E-01 44032   0.339E+00    0.771E+00
DAV:   4    -0.347182196902E+03   -0.56903E-02   -0.59658E-02 45960   0.161E+00    0.827E+00
DAV:   5    -0.347181776760E+03    0.42014E-03   -0.18937E-02 45528   0.851E-01    0.745E+00
DAV:   6    -0.347162119373E+03    0.19657E-01   -0.62069E-02 40864   0.185E+00    0.318E+00
DAV:   7    -0.347164705433E+03   -0.25861E-02   -0.14907E-02 45720   0.940E-01    0.112E+00
DAV:   8    -0.347164796879E+03   -0.91446E-04   -0.11116E-02 44160   0.876E-01    0.107E+00
DAV:   9    -0.347165041283E+03   -0.24440E-03   -0.17715E-03 44208   0.284E-01    0.109E+00
DAV:  10    -0.347165395834E+03   -0.35455E-03   -0.55090E-04 42432   0.167E-01    0.122E+00
DAV:  11    -0.347164588872E+03    0.80696E-03   -0.31280E-03 39176   0.391E-01    0.342E-01
DAV:  12    -0.347163697570E+03    0.89130E-03   -0.34260E-03 41224   0.603E-01    0.402E-01
DAV:  13    -0.347163734404E+03   -0.36834E-04   -0.48933E-04 43328   0.190E-01    0.254E-01
DAV:  14    -0.347163853567E+03   -0.11916E-03   -0.30719E-04 38560   0.199E-01    0.216E-01
DAV:  15    -0.347163772657E+03    0.80910E-04   -0.91414E-05 39200   0.104E-01    0.262E-01
DAV:  16    -0.347163692815E+03    0.79842E-04   -0.38068E-04 44056   0.167E-01    0.260E-01
DAV:  17    -0.347163692950E+03   -0.13502E-06   -0.47211E-05 37720   0.601E-02    0.158E-01
DAV:  18    -0.347163689881E+03    0.30688E-05   -0.79818E-05 41952   0.763E-02    0.189E-02
DAV:  19    -0.347163691046E+03   -0.11650E-05   -0.44881E-06 21664   0.348E-02
   1 F= -.34716369E+03 E0= -.34715157E+03  d E =-.242419E-01
  in kB      17.05130     7.35422    18.98371     0.00000    -0.00000     1.19187
  external pressure =       14.46 kB  Pullay stress =        0.00 kB
